# The study of a defect in HSE06 for F1-1: RbMg2Tl4HgI10

Its self-consistent runs, the preliminary ones and those for corrections included. Energies and band edges depend on the cutoff and k-points, and different programs and functionals share no zero. A gap that is reported also takes in k-points off these meshes
| Program | Functional | Cutoff (eV) | Cell | Å³/atom | k-points | Energy (eV) | Band edges on its mesh (eV) | Pressure (GPa) | Largest force (eV/Å) |
| --- | --- | --- | --- | --- | --- | --- | --- | --- | --- |
| Our DFT code | r2scan+rvv10 | 500 | Rb2Tl8Mg4Hg2I20 | 39.018 | 6 | −284101.50710 | 4.5146 6.9727 | −0.173 | 0.0614 |
| Our DFT code | r2scan+rvv10 | 500 | Rb2Tl8Mg4Hg2I20 | 38.519 | 6 | −284101.53074 | 4.6531 7.0855 | −0.000 | 0.0015 |
| Our DFT code | r2scan+rvv10 | 500 | Rb2Tl8Mg4Hg2I20 | 38.519 | 15 | −284101.53538 | 4.6489 7.1018 | −0.003 | 0.0018 |
| Our DFT code | r2scan (the frozen core as stored) | 500 | Rb2Tl8Mg4Hg2I20 | 38.519 | 6 | −284181.04957 | 4.6737 7.1227 | 0.743 | 0.0311 |
| Our DFT code | r2scan (the frozen core as stored) | 500 | Rb2Tl8Mg4Hg2I20 | 38.519 | 15 | −284181.05397 | 4.6693 7.1381 | 0.740 | 0.0311 |
| Our DFT code | r2scan (the frozen core as stored) | 500 | Rb2Tl8Mg4Hg2I20 | 38.519 | 15 | −284181.05397 | 4.6693 7.1381 |  |  |
| Our DFT code | hse06 (the frozen core as stored) | 500 | Rb2Tl8Mg4Hg2I20 | 38.519 | 3 | −283834.12236 | 4.3835 7.3529 |  |  |
| Our DFT code | r2scan (the frozen core as stored) | 500 | Rb2Tl8Mg4Hg2I20 | 38.519 | 9 | −284181.05382 | 4.6882 7.1703 | 0.740 | 0.0311 |
| VASP | r2scan | 330 | Rb2Tl8Mg4Hg2I20 | 38.519 | 9 | −1094.20495 |  | 0.592 | 0.0997 |
| VASP | r2scan+rvv10 | 330 | Rb2Tl8Mg4Hg2I20 | 38.519 | 9 | −1084.80758 |  | −0.032 | 0.0941 |
| Our DFT code | r2scan | 500 | Rb2Tl8Mg4Hg2I20 | 38.519 | 6 | −284181.10400 | 4.6727 7.1229 | 0.744 | 0.0308 |
| Our DFT code | r2scan | 500 | Rb2Tl8Mg4Hg2I20 | 38.519 | 15 | −284181.10840 | 4.6683 7.1384 | 0.741 | 0.0309 |
| Our DFT code | r2scan | 500 | Rb2Tl8Mg4Hg2I20 | 38.519 | 6 | −284181.10400 | 4.6727 7.1229 |  |  |
| Our DFT code | r2scan | 500 | Rb2Tl8Mg4Hg2I20 | 38.519 | 8 | −284181.10842 | 4.7007 7.1228 |  |  |

Its other runs
| Program | Run | Functional | Cutoff or basis | Atoms | k-mesh | Charge | Energy (eV) | Levels round the gap (eV) |
| --- | --- | --- | --- | --- | --- | --- | --- | --- |
| VASP | supercell | pbesol | 300 eV | 72 | one point |  | −188.99672 | 1.334 1.352 3.691 3.894 |
| VASP | supercell | pbesol | 300 eV | 71 | one point | +1 | −186.24096 | 1.308 1.378 2.638 3.009 |
| VASP | supercell | pbesol | 300 eV | 71 | one point | +1 | −186.22265 | 1.343 1.394 2.984 3.122 |
| VASP | supercell | pbesol | 300 eV | 71 | one point | +1 | −185.59268 | 1.202 1.218 1.252 3.505 |
| VASP | supercell | pbesol | 300 eV | 71 | one point | +1 | −185.58108 | 1.199 1.217 1.241 3.513 |
| VASP | supercell | pbesol | 300 eV | 71 | one point | +1 | −185.59038 | 1.203 1.218 1.250 3.500 |
| VASP | supercell | pbesol | 300 eV | 71 | one point | +3 | −189.49147 | 1.298 1.346 2.821 2.929 |
| VASP | supercell | pbesol | 300 eV | 71 | one point | +3 | −189.65523 | 1.321 1.364 2.950 2.962 |
| VASP | supercell | pbesol | 300 eV | 71 | one point | +3 | −189.79404 | 1.324 1.401 3.030 3.130 |
| VASP | supercell | pbesol | 300 eV | 71 | one point | -1 | −183.10769 | 1.240 1.256 3.626 3.841 |
| VASP | supercell | pbesol | 300 eV | 71 | one point | -1 | −183.10680 | 1.244 1.257 3.618 3.832 |
| VASP | supercell | pbesol | 300 eV | 71 | one point | -1 | −183.10720 | 1.242 1.257 3.624 3.839 |
| VASP | supercell | pbesol | 300 eV | 71 | one point |  | −184.35490 | 1.199 1.208 3.586 3.802; 1.213 1.225 1.244 3.594 |
| VASP | supercell | pbesol | 300 eV | 71 | one point |  | −184.35760 | 1.200 1.210 3.575 3.792; 1.213 1.226 1.247 3.584 |
| VASP | supercell | r2scan+rvv10 | 330 eV | 72 | one point |  | −2169.63318 | 1.516 1.536 4.126 4.328 |
| VASP | supercell | r2scan+rvv10 | 330 eV | 71 | one point | -1 | −2113.11754 | 1.392 1.418 4.084 4.298 |
| VASP | supercell | r2scan+rvv10 | 330 eV | 71 | one point |  | −2114.53036 | 1.344 1.355 4.002 4.219; 1.357 1.377 1.421 4.013 |
